# A search for the whole electrode reaction for S1: Ba2AuF7

Its self-consistent runs, the preliminary ones and those for corrections included. Energies and band edges depend on the cutoff and k-points, and different programs and functionals share no zero
| Program | Functional | Cutoff (eV) | Cell | Å³/atom | k-points | Energy (eV) | Pressure (GPa) | Largest force (eV/Å) |
| --- | --- | --- | --- | --- | --- | --- | --- | --- |
| VASP | r2scan+rvv10 (spin) | 500 | Ba1F2 | 19.762 | 10 | −45.63153 |  | 0.0000 |
| VASP | r2scan+rvv10 | 600 | Ba1F2 | 19.520 | 8 | −45.62520 | 0.014 | 0.0000 |
| VASP | r2scan+rvv10 | 600 | Ba1F2 | 19.520 | 20 | −45.62528 | −0.003 | 0.0000 |
| VASP | r2scan+rvv10 (spin) | 500 | Ba2Au4F16 | 16.713 | 6 | −343.55286 |  | 0.1483 |
| VASP | r2scan+rvv10 | 600 | Ba2Au4F16 | 15.686 | 6 | −343.65658 | 0.003 | 0.0116 |
| VASP | r2scan+rvv10 | 600 | Ba2Au4F16 | 15.686 | 14 | −343.65633 | −0.092 | 0.0125 |
| VASP | r2scan+rvv10 (spin) | 500 | Li1F1 | 8.176 | 20 | −13.27824 |  | 0.0000 |
| VASP | r2scan+rvv10 | 600 | Li1F1 | 7.865 | 16 | −13.28396 | 0.098 | 0.0000 |
| VASP | r2scan+rvv10 | 600 | Li1F1 | 7.865 | 56 | −13.28395 | −0.220 | 0.0000 |
| VASP | r2scan+rvv10 (spin) | 500 | Ba1Li1F3 | 12.611 | 10 | −59.09642 |  | 0.0000 |
| VASP | r2scan+rvv10 | 600 | Ba1Li1F3 | 12.436 | 8 | −59.09704 | −0.006 | 0.0000 |
| VASP | r2scan+rvv10 | 600 | Ba1Li1F3 | 12.436 | 28 | −59.09820 | −0.016 | 0.0000 |
| VASP | r2scan+rvv10 (spin) | 500 | Au1 | 17.814 | 20 | −49.47315 |  | 0.0000 |
| VASP | r2scan+rvv10 | 600 | Au1 | 17.348 | 47 | −49.40949 | −0.052 | 0.0000 |
| VASP | r2scan+rvv10 (spin) | 500 | Au1 | 17.348 | 84 | −49.42571 |  | 0.0000 |
| VASP | r2scan+rvv10 | 500 | Au1 | 17.348 | 84 | −49.42571 |  | 0.0000 |
| VASP | r2scan+rvv10 | 600 | Au1 | 17.348 | 195 | −49.43081 | −0.609 | 0.0000 |
